# A search under pressure: Sn5PbCO4

DFT here is VASP in r²SCAN+rVV10.

P1 at 15 GPa, as DFT relaxed it:
P1; a 3.162, b 4.769, c 11.104, α 90.0, β 93.2, γ 91.3
Sn 0.074 0.557 0.450
Sn 0.207 0.074 0.012
Sn 0.664 0.582 0.806
Sn 0.124 0.086 0.601
Sn 0.556 0.068 0.308
Pb 0.928 0.584 0.174
C 0.592 0.871 0.485
O 0.647 0.237 0.703
O 0.147 0.736 0.710
O 0.682 0.930 0.910
O 0.184 0.436 0.908
Sn has 1 to 6 C/O at 2.00–2.29 Å; Pb has 4 C/O at 3.20–3.92 Å.

VASP's OSZICAR for P1 at 15 GPa, and the stress from its OUTCAR, to which the script adds a correction for the finite basis (the Pulay stress):
       N       E                     dE             d eps       ncg     rms          rms(c)
DAV:   1    -0.217082623974E+03   -0.21708E+03   -0.27298E+00 33672   0.353E+01    0.298E+00
DAV:   2    -0.217107967173E+03   -0.25343E-01   -0.40867E-01 33872   0.160E+01    0.158E+00
DAV:   3    -0.217122909905E+03   -0.14943E-01   -0.12525E-01 33872   0.915E+00    0.717E-01
DAV:   4    -0.217125224841E+03   -0.23149E-02   -0.30075E-02 33840   0.269E+00    0.761E-01
DAV:   5    -0.217125841603E+03   -0.61676E-03   -0.58329E-03 33816   0.979E-01    0.181E-01
DAV:   6    -0.217125061414E+03    0.78019E-03   -0.32534E-03 33736   0.233E+00    0.123E-01
DAV:   7    -0.217125115994E+03   -0.54580E-04   -0.10182E-03 33464   0.329E-01    0.401E-02
DAV:   8    -0.217125099441E+03    0.16554E-04   -0.72798E-05 29376   0.215E-01    0.293E-02
DAV:   9    -0.217125046045E+03    0.53396E-04   -0.72822E-05 25352   0.240E-01    0.348E-02
DAV:  10    -0.217125027650E+03    0.18395E-04   -0.16612E-05 18472   0.933E-02    0.160E-02
DAV:  11    -0.217125027304E+03    0.34588E-06   -0.75703E-06 16184   0.505E-02
   1 F= -.21712503E+03 E0= -.21712252E+03  d E =-.501692E-02
  in kB     149.45520   142.51896   147.33226     1.20911     0.41348    -0.51249
  external pressure =      146.44 kB  Pullay stress =        0.00 kB

P2 at 15 GPa, as DFT relaxed it:
Pm; a 4.740, b 3.172, c 22.033, α 90.0, β 91.8, γ 90.0
Sn 1b 0.866 0.500 0.181
Sn 1a 0.407 0.000 0.112
Sn 1b 0.967 0.500 0.046
Sn 1a 0.912 0.000 0.360
Sn 1b 0.402 0.500 0.257
Sn 1b 0.398 0.500 0.758
Sn 1b 0.423 0.500 0.466
Sn 1a 0.447 0.000 0.939
Sn 1b 0.938 0.500 0.835
Sn 1a 0.927 0.000 0.690
Pb 1a 0.919 0.000 0.540
Pb 1b 0.443 0.500 0.618
C 1a 0.181 0.000 0.198
C 1a 0.712 0.000 0.776
O 1a 0.557 0.000 0.308
O 1b 0.058 0.500 0.311
O 1a 0.261 0.000 0.415
O 1b 0.767 0.500 0.410
O 1a 0.093 0.000 0.887
O 1b 0.602 0.500 0.892
O 1a 0.780 0.000 0.000
O 1b 0.285 0.500 0.985
Sn has 1 to 6 C/O at 2.00–2.29 Å; Pb has 0 or 3 O at 3.24–3.34 Å.

VASP's OSZICAR for P2 at 15 GPa, and the stress from its OUTCAR, to which the script adds a correction for the finite basis (the Pulay stress):
       N       E                     dE             d eps       ncg     rms          rms(c)
DAV:   1    -0.466915586100E+03   -0.46692E+03   -0.12269E+02 26848   0.436E+02    0.179E+01
DAV:   2    -0.662052277096E+03   -0.19514E+03   -0.48145E+02 26960   0.603E+02    0.444E+01
DAV:   3    -0.432429506846E+03    0.22962E+03   -0.18478E+02 26779   0.390E+02    0.802E+00
DAV:   4    -0.434104472115E+03   -0.16750E+01   -0.24640E+01 26992   0.704E+01    0.552E+00
DAV:   5    -0.433952535148E+03    0.15194E+00   -0.32908E+00 27064   0.348E+01    0.342E+00
DAV:   6    -0.433762048361E+03    0.19049E+00   -0.14718E+00 27072   0.333E+01    0.182E+00
DAV:   7    -0.433757893117E+03    0.41552E-02   -0.54971E-01 27072   0.179E+01    0.126E+00
DAV:   8    -0.433781487370E+03   -0.23594E-01   -0.21669E-01 26880   0.783E+00    0.108E+00
DAV:   9    -0.433783507099E+03   -0.20197E-02   -0.52366E-02 27056   0.439E+00    0.713E-01
DAV:  10    -0.433785743309E+03   -0.22362E-02   -0.22195E-02 26864   0.239E+00    0.206E-01
DAV:  11    -0.433786289461E+03   -0.54615E-03   -0.74836E-03 26952   0.142E+00    0.185E-01
DAV:  12    -0.433786194770E+03    0.94691E-04   -0.15728E-03 26672   0.706E-01    0.685E-02
DAV:  13    -0.433786147576E+03    0.47193E-04   -0.47520E-04 26608   0.434E-01    0.436E-02
DAV:  14    -0.433786160877E+03   -0.13301E-04   -0.25377E-04 25232   0.179E-01    0.295E-02
DAV:  15    -0.433786156017E+03    0.48598E-05   -0.24269E-05 15232   0.101E-01
   1 F= -.43378616E+03 E0= -.43377483E+03  d E =-.226545E-01
  in kB     147.57446   147.95473   148.04089     0.00000     0.00000    -0.04159
  external pressure =      147.86 kB  Pullay stress =        0.00 kB

Sn at 15 GPa, as DFT relaxed it:
I41/amd (origin choice 1); a 5.493, b 5.493, c 3.044, α 90.0, β 90.0, γ 90.0
Sn 4a 0.000 0.000 0.000
Sn has 6 neighbours at 2.85–3.04 Å.

VASP's OSZICAR for Sn at 15 GPa, and the stress from its OUTCAR, to which the script adds a correction for the finite basis (the Pulay stress):
       N       E                     dE             d eps       ncg     rms          rms(c)
DAV:   1    -0.481380032055E+02   -0.48138E+02   -0.81328E-01 24629   0.207E+01    0.982E-01
DAV:   2    -0.481415376314E+02   -0.35344E-02   -0.26683E-02 24640   0.586E+00    0.772E-01
DAV:   3    -0.481459703511E+02   -0.44327E-02   -0.11775E-02 21553   0.356E+00    0.193E-01
DAV:   4    -0.481462312393E+02   -0.26089E-03   -0.10475E-03 23156   0.141E+00    0.519E-02
DAV:   5    -0.481462384570E+02   -0.72177E-05   -0.31090E-04 22267   0.160E-01    0.228E-02
DAV:   6    -0.481462346271E+02    0.38299E-05   -0.24713E-05 17422   0.599E-02    0.602E-03
DAV:   7    -0.481462201018E+02    0.14525E-04   -0.37305E-06 16409   0.424E-02    0.123E-03
DAV:   8    -0.481462265150E+02   -0.64132E-05   -0.36684E-07  9549   0.265E-02    0.176E-03
DAV:   9    -0.481462252976E+02    0.12174E-05   -0.18448E-07  8914   0.159E-02    0.248E-04
DAV:  10    -0.481462254172E+02   -0.11956E-06   -0.14944E-07  8745   0.158E-02
   1 F= -.48146225E+02 E0= -.48144501E+02  d E =-.344851E-02
  in kB     158.36130   158.36130   114.83509     0.00000     0.00000     0.00000
  external pressure =      143.85 kB  Pullay stress =        0.00 kB

Pb at 15 GPa, as DFT relaxed it:
Fm-3m; a 4.650, b 4.650, c 4.650, α 90.0, β 90.0, γ 90.0
Pb 4b 0.500 0.000 0.000
Pb has 12 neighbours at 3.29 Å.

VASP's OSZICAR for Pb at 15 GPa, and the stress from its OUTCAR, to which the script adds a correction for the finite basis (the Pulay stress):
       N       E                     dE             d eps       ncg     rms          rms(c)
DAV:   1    -0.553572663125E+02   -0.55357E+02   -0.19322E-01  5152   0.663E+00    0.345E-01
DAV:   2    -0.553521127725E+02    0.51535E-02   -0.10498E-02  5456   0.155E+00    0.122E-01
DAV:   3    -0.553518628922E+02    0.24988E-03   -0.20780E-03  5696   0.664E-01    0.395E-02
DAV:   4    -0.553519522568E+02   -0.89365E-04   -0.19262E-04  5680   0.717E-02    0.636E-03
DAV:   5    -0.553519553827E+02   -0.31259E-05   -0.22831E-06  5456   0.134E-02    0.333E-03
DAV:   6    -0.553519593995E+02   -0.40168E-05   -0.98425E-07  5760   0.403E-03    0.835E-04
DAV:   7    -0.553519598534E+02   -0.45392E-06   -0.39240E-08  3888   0.229E-03    0.128E-04
DAV:   8    -0.553519597169E+02    0.13653E-06   -0.66721E-09  2864   0.491E-04
   1 F= -.55351960E+02 E0= -.55349235E+02  d E =-.544863E-02
  in kB     146.03589   146.03589   146.03589    -0.00000    -0.00000     0.00000
  external pressure =      146.04 kB  Pullay stress =        0.00 kB

SnO2 at 15 GPa, as DFT relaxed it:
Pbcn; a 4.638, b 5.585, c 5.121, α 90.0, β 90.0, γ 90.0
Sn 4c 0.500 0.329 0.750
O 8d 0.265 0.600 0.575
Sn has 6 O at 1.99–2.07 Å.

VASP's OSZICAR for SnO2 at 15 GPa, and the stress from its OUTCAR, to which the script adds a correction for the finite basis (the Pulay stress):
       N       E                     dE             d eps       ncg     rms          rms(c)
DAV:   1    -0.166148250689E+03   -0.16615E+03   -0.17701E+00  7680   0.331E+01    0.298E+00
DAV:   2    -0.166112612716E+03    0.35638E-01   -0.24829E-01  8512   0.143E+01    0.161E+00
DAV:   3    -0.166117093535E+03   -0.44808E-02   -0.61046E-02  8064   0.340E+00    0.127E+00
DAV:   4    -0.166117632261E+03   -0.53873E-03   -0.48004E-03  8496   0.827E-01    0.105E+00
DAV:   5    -0.166118288112E+03   -0.65585E-03   -0.51558E-04  8080   0.871E-01    0.133E-01
DAV:   6    -0.166117910918E+03    0.37719E-03   -0.76294E-04  8288   0.121E+00    0.242E-02
DAV:   7    -0.166117921521E+03   -0.10603E-04   -0.14237E-04  6784   0.570E-02    0.457E-02
DAV:   8    -0.166117921565E+03   -0.44387E-07   -0.15201E-06  3440   0.198E-02
   1 F= -.16611792E+03 E0= -.16611792E+03  d E =-.158564E-19
  in kB     145.63880   145.60699   146.20100     0.00000     0.00000     0.00000
  external pressure =      145.82 kB  Pullay stress =        0.00 kB

C at 15 GPa, as DFT relaxed it:
P63/mmc; a 2.430, b 2.430, c 5.738, α 90.0, β 90.0, γ 120.0
C 2b 0.000 0.000 0.250
C 2c 0.333 0.667 0.250
C–C contacts of 1.40 Å.

VASP's OSZICAR for C at 15 GPa, and the stress from its OUTCAR, to which the script adds a correction for the finite basis (the Pulay stress):
       N       E                     dE             d eps       ncg     rms          rms(c)
DAV:   1    -0.393079629409E+02   -0.39308E+02   -0.57850E-01  7008   0.939E+00    0.536E-01
DAV:   2    -0.393061235374E+02    0.18394E-02   -0.75458E-03  7752   0.690E-01    0.315E-01
DAV:   3    -0.393057726918E+02    0.35085E-03   -0.10879E-03  8256   0.297E-01    0.411E-02
DAV:   4    -0.393057805877E+02   -0.78959E-05   -0.40311E-05  8112   0.459E-02    0.129E-02
DAV:   5    -0.393057799536E+02    0.63416E-06   -0.19597E-06  7536   0.124E-02
   1 F= -.39305780E+02 E0= -.39305419E+02  d E =-.722364E-03
  in kB     146.84441   146.84441   143.72096    -0.00000    -0.00000     0.00000
  external pressure =      145.80 kB  Pullay stress =        0.00 kB
